# Phonons of TaSeN in DFT: Ta5Sb4As5Se8N18

Calculated with VASP (r²SCAN+rVV10) and phonopy.

## The displacements

| Run | Atom | Displacement (Å) | Energy above the undisplaced cell (meV) | Restoring force over displacement (eV/Å²) | Electronic steps |
| --- | --- | --- | --- | --- | --- |
| 1 | N 1 | −0.0200 −0.0000 0.0000 | 3.47 | 17.178 | 11 |
| 2 | N 1 | −0.0032 −0.0092 0.0175 | 3.07 | 15.912 | 11 |
| 3 | Se 19 | −0.0200 −0.0000 0.0000 | 1.59 | 8.000 | 11 |
| 4 | Se 19 | −0.0032 −0.0092 0.0175 | 2.16 | 11.212 | 11 |
| 5 | Ta 37 | −0.0200 −0.0000 0.0000 | 3.97 | 19.713 | 11 |
| 6 | Ta 37 | −0.0032 −0.0092 0.0175 | 4.28 | 21.498 | 11 |
| 7 | N 1 | 0.0200 0.0000 0.0000 | 3.39 | 17.164 | 11 |
| 8 | N 1 | 0.0032 0.0092 −0.0175 | 3.37 | 16.308 | 11 |
| 9 | Se 19 | 0.0200 0.0000 0.0000 | 1.60 | 8.000 | 11 |
| 10 | Se 19 | 0.0032 0.0092 −0.0175 | 2.23 | 10.745 | 11 |
| 11 | Ta 37 | 0.0200 0.0000 0.0000 | 3.91 | 19.735 | 11 |
| 12 | Ta 37 | 0.0032 0.0092 −0.0175 | 4.16 | 20.786 | 11 |

## The run that the report quotes

```
DAV:   5    -0.139216068435E+04   -0.15353E-02   -0.24237E-02  6064   0.292E-01    0.412E-01
DAV:   6    -0.139216047375E+04    0.21060E-03   -0.97196E-03  6328   0.263E-01    0.280E-01
DAV:   7    -0.139215984902E+04    0.62473E-03   -0.21651E-03  6104   0.126E-01    0.308E-01
DAV:   8    -0.139215990945E+04   -0.60430E-04   -0.33342E-04  6008   0.360E-02    0.113E-01
DAV:   9    -0.139215990348E+04    0.59713E-05   -0.25022E-05  5552   0.180E-02    0.432E-02
DAV:  10    -0.139215989954E+04    0.39386E-05   -0.89747E-06  4512   0.731E-03    0.917E-03
DAV:  11    -0.139215989996E+04   -0.41220E-06   -0.12155E-06  2960   0.467E-03
   1 F= -.13921599E+04 E0= -.13921599E+04  d E =-.140253E-09
```

```
  FREE ENERGIE OF THE ION-ELECTRON SYSTEM (eV)
  ---------------------------------------------------
  free  energy   TOTEN  =     -1392.15989996 eV

  energy  without entropy=    -1392.15989996  energy(sigma->0) =    -1392.15989996
 POSITION                                       TOTAL-FORCE (eV/Angst)
 -----------------------------------------------------------------------------------
     -1.73665     -3.00797      5.54346         0.036870     -0.002276      0.007151
      1.73665     -9.02391      5.54346         0.001390      0.014852      0.012284
     -0.00000     -6.01594      5.54346         0.004281      0.000385      0.004864
     -5.20996     -9.02391      5.54346         0.002583     -0.017759      0.001752
     -6.94661     -6.01594      5.54346        -0.004813     -0.000932      0.006721
     -8.68326     -3.00797      5.54346        -0.012298      0.003972     -0.000817
     -3.47330     -6.01594      5.54346         0.005071     -0.003380      0.009439
     -5.20996     -3.00797      5.54346        -0.012451     -0.005897      0.014958
     -1.73665     -9.02391      5.54346         0.001652     -0.001062      0.006806
     -5.20996    -11.02922      3.95705         0.084113      0.034139      0.014734
     -6.94661     -8.02125      3.95705         0.004470      0.001279     -0.006942
     -8.68326     -5.01328      3.95705        -0.008345      0.008662     -0.010809
     -3.47330     -8.02125      3.95705        -0.005639     -0.006200     -0.008249
     -5.20996     -5.01328      3.95705        -0.008340     -0.006185     -0.003411
     -1.73665    -11.02922      3.95705        -0.018401      0.001289     -0.007061
     -1.73665     -5.01328      3.95705         0.027714      0.000356     -0.006522
      1.73665    -11.02922      3.95705         0.073005     -0.024580     -0.025010
     -0.00000     -8.02125      3.95705        -0.005611      0.008588     -0.005626
      0.00000     -4.01063      1.63159         0.029479     -0.005962     -0.014802
     -1.73665     -1.00266      1.63159         0.019145     -0.000492      0.003684
      1.73665     -7.01860      1.63159         0.001397      0.003396     -0.002317
     -8.68326     -1.00266      1.63159        -0.004872     -0.003031      0.003544
     -5.20996     -7.01860      1.63159         0.001344     -0.003293      0.007885
     -6.94661     -4.01063      1.63159        -0.004407      0.000085      0.002844
     -1.73665     -7.01860      1.63159         0.000468      0.000078      0.002785
     -3.47330     -4.01063      1.63159         0.027242      0.004709      0.018724
     -5.20996     -1.00266      1.63159        -0.004977      0.003173      0.002152
     -6.94661    -10.02657      7.86892         0.003627     -0.000378     -0.003217
     -8.68326     -7.01860      7.86892         0.000504      0.001249     -0.002357
     -5.20996    -13.03454      7.86892         0.002421      0.000802     -0.001584
     -5.20996     -7.01860      7.86892         0.000168     -0.001284     -0.003724
     -1.73665    -13.03454      7.86892        -0.002016     -0.000200     -0.002901
     -3.47330    -10.02657      7.86892        -0.001680     -0.000961     -0.002975
      1.73665    -13.03454      7.86892         0.002600     -0.000869     -0.003939
      0.00000    -10.02657      7.86892        -0.001873      0.001019     -0.002337
     -1.73665     -7.01860      7.86892        -0.000520     -0.000380     -0.002325
     -1.71665     -3.00797      3.39077        -0.392961     -0.005032     -0.004148
      1.73665     -9.02391      3.39077        -0.002833     -0.051607      0.028941
      0.00000     -6.01594      3.39077        -0.003342     -0.037130      0.015835
     -5.20996     -9.02391      3.39077        -0.002875      0.050412     -0.028095
     -6.94661     -6.01594      3.39077         0.014180     -0.001118      0.000581
     -8.68326     -3.00797      3.39077         0.073515     -0.008469     -0.013007
     -3.47330     -6.01594      3.39077        -0.002406      0.035387     -0.014048
     -5.20996     -3.00797      3.39077         0.071800      0.006256      0.013820
     -1.73665     -9.02391      3.39077         0.014135     -0.001000      0.000497
     -5.20996    -11.02922      6.10974        -0.003629      0.004575      0.047873
     -6.94661     -8.02125      6.10974        -0.008569      0.000765      0.000450
     -8.68326     -5.01328      6.10974         0.003821     -0.006578      0.002962
     -3.47330     -8.02125      6.10974         0.001088      0.004322     -0.001306
     -5.20996     -5.01328      6.10974         0.003300      0.007480     -0.003701
     -1.73665    -11.02922      6.10974         0.007130      0.000397     -0.001122
     -1.73665     -5.01328      6.10974        -0.008000      0.002219     -0.001149
      1.73665    -11.02922      6.10974        -0.000767     -0.002047     -0.047144
     -0.00000     -8.02125      6.10974         0.003111     -0.001744     -0.000639
 -----------------------------------------------------------------------------------
    total drift:                               -0.000097     -0.000024     -0.000055
```

## Frequencies at the wave vectors that the supercell holds, in THz

(−0.333, 0.000, 0.333): 2.60 2.79 3.39 3.68 4.59 4.79 5.08 5.25 5.74 6.30 6.63 7.04 13.21 14.35 15.40 19.19 19.41 20.75

(−0.333, −0.333, −0.333): 2.61 2.76 3.40 3.67 4.55 4.83 5.07 5.32 5.76 6.32 6.56 7.08 13.22 14.35 15.38 19.19 19.42 20.75

(0.333, −0.333, 0.000): 3.60 3.64 4.48 5.10 5.22 5.22 5.32 5.37 5.91 6.03 6.11 6.11 13.20 13.97 13.98 20.20 20.21 20.33
